# The study of a defect in HSE06 for S1: Ba2AuF7

Its self-consistent runs, the preliminary ones and those for corrections included. Energies and band edges depend on the cutoff and k-points, and different programs and functionals share no zero. A gap that is reported also takes in k-points off these meshes
| Program | Functional | Cutoff (eV) | Cell | Å³/atom | k-points | Energy (eV) | Band edges on its mesh (eV) | Pressure (GPa) | Largest force (eV/Å) |
| --- | --- | --- | --- | --- | --- | --- | --- | --- | --- |
| Our DFT code | r2scan+rvv10 | 500 | Ba4Au2F14 | 16.204 | 13 | −61521.89259 | 4.6826 6.9388 | −0.173 | 0.0650 |
| Our DFT code | r2scan+rvv10 | 500 | Ba4Au2F14 | 16.191 | 13 | −61521.89325 | 4.6965 6.9824 | 0.005 | 0.0027 |
| Our DFT code | r2scan+rvv10 | 500 | Ba4Au2F14 | 16.191 | 39 | −61521.89327 | 4.7005 6.9750 | 0.005 | 0.0027 |
| Our DFT code | r2scan (the frozen core as stored) | 500 | Ba4Au2F14 | 16.191 | 13 | −61541.60464 | 4.7114 6.9964 | 1.232 | 0.0192 |
| Our DFT code | r2scan (the frozen core as stored) | 500 | Ba4Au2F14 | 16.191 | 39 | −61541.60466 | 4.7155 6.9893 | 1.232 | 0.0193 |
| Our DFT code | r2scan (the frozen core as stored) | 500 | Ba4Au2F14 | 16.191 | 39 | −61541.60466 | 4.7155 6.9893 |  |  |
| Our DFT code | hse06 (the frozen core as stored) | 500 | Ba4Au2F14 | 16.191 | 13 | −61453.03859 | 3.6958 7.5376 |  |  |
| Our DFT code | r2scan (the frozen core as stored) | 500 | Ba4Au2F14 | 16.191 | 21 | −61541.60465 | 4.7155 6.9822 | 1.232 | 0.0193 |
| VASP | r2scan | 420 | Ba4Au2F14 | 16.191 | 21 | −310.48080 |  | −2.205 | 0.1765 |
| VASP | r2scan+rvv10 | 420 | Ba4Au2F14 | 16.191 | 21 | −305.55610 |  | −3.266 | 0.2018 |
| Our DFT code | r2scan | 500 | Ba4Au2F14 | 16.191 | 13 | −61541.60041 | 4.7116 6.9962 | 1.236 | 0.0158 |
| Our DFT code | r2scan | 500 | Ba4Au2F14 | 16.191 | 39 | −61541.60043 | 4.7156 6.9890 | 1.237 | 0.0158 |
| Our DFT code | r2scan | 500 | Ba4Au2F14 | 16.191 | 13 | −61541.60041 | 4.7116 6.9962 |  |  |
| Our DFT code | r2scan | 500 | Ba4Au2F14 | 16.191 | 18 | −61541.60038 | 4.7156 6.9890 |  |  |

Its other runs
| Program | Run | Functional | Cutoff or basis | Atoms | k-mesh | Charge | Energy (eV) | Levels round the gap (eV) |
| --- | --- | --- | --- | --- | --- | --- | --- | --- |
| VASP | supercell | pbesol | 300 eV | 80 | one point |  | −395.38713 | −0.238 −0.195 1.514 1.518 |
| VASP | supercell | pbesol | 300 eV | 81 | one point | -1 | −396.21626 | 0.644 0.942 1.414 1.440 |
| VASP | supercell | pbesol | 300 eV | 81 | one point | +1 | −395.96213 | −0.518 −0.488 −0.483 1.162 |
| VASP | supercell | pbesol | 300 eV | 81 | one point | +1 | −396.36321 | −0.332 −0.291 −0.258 1.594 |
| VASP | supercell | pbesol | 300 eV | 81 | one point | +1 | −396.50599 | −0.373 −0.330 −0.306 1.207 |
| VASP | supercell | pbesol | 300 eV | 81 | one point | +1 | −396.50367 | −0.332 −0.289 −0.259 1.191 |
| VASP | supercell | pbesol | 300 eV | 81 | one point | +1 | −395.81204 | −0.417 −0.190 −0.116 1.557 |
| VASP | supercell | pbesol | 300 eV | 81 | one point |  | −396.52383 | −0.220 −0.178 1.033 1.484; −0.211 −0.169 −0.122 1.151 |
| VASP | supercell | pbesol | 300 eV | 81 | one point |  | −396.92896 | −0.211 −0.155 1.462 1.540; −0.211 −0.154 0.445 1.509 |
| VASP | supercell | r2scan+rvv10 | 420 eV | 80 | one point |  | −1222.36403 | −0.764 −0.730 1.306 1.308 |
| VASP | supercell | r2scan+rvv10 | 420 eV | 81 | one point | -1 | −1224.54060 | 0.139 0.427 1.193 1.214 |
| VASP | supercell | r2scan+rvv10 | 420 eV | 81 | one point | +1 | −1223.85241 | −0.887 −0.848 −0.824 0.935 |
| VASP | supercell | r2scan+rvv10 | 420 eV | 81 | one point |  | −1224.98805 | −0.726 −0.693 1.278 1.334; −0.726 −0.692 0.316 1.324 |
